# A search under pressure: LiSn2Pd2Cl9

DFT here is VASP in r²SCAN+rVV10.

P1 at 2 GPa, as DFT relaxed it:
P21212; a 9.166, b 16.180, c 4.130, α 90.0, β 90.0, γ 90.0
Li 2b 0.000 0.500 0.273
Sn 4c 0.578 0.214 0.203
Pd 4c 0.904 0.087 0.195
Cl 2a 0.500 0.500 0.416
Cl 4c 0.670 0.030 0.221
Cl 4c 0.624 0.346 0.788
Cl 4c 0.919 0.353 0.255
Cl 4c 0.825 0.179 0.797
Li has 6 Cl at 2.50–2.65 Å; Sn has 6 Cl at 2.62–3.09 Å; Pd has 4 Cl at 2.28–2.34 Å.

VASP's OSZICAR for P1 at 2 GPa, and the stress from its OUTCAR, to which the script adds a correction for the finite basis (the Pulay stress):
       N       E                     dE             d eps       ncg     rms          rms(c)
DAV:   1    -0.325785330768E+03   -0.32579E+03   -0.12652E+01  7864   0.475E+01    0.997E+00
DAV:   2    -0.323260333769E+03    0.25250E+01   -0.88673E+00  9432   0.321E+01    0.717E+00
DAV:   3    -0.323292052451E+03   -0.31719E-01   -0.12887E+00 10440   0.641E+00    0.332E+00
DAV:   4    -0.323257513171E+03    0.34539E-01   -0.23632E-01 10136   0.312E+00    0.181E+00
DAV:   5    -0.323266604792E+03   -0.90916E-02   -0.98977E-02 10296   0.157E+00    0.838E-01
DAV:   6    -0.323264605315E+03    0.19995E-02   -0.12273E-02 10360   0.922E-01    0.559E-01
DAV:   7    -0.323264042367E+03    0.56295E-03   -0.70356E-03  9992   0.525E-01    0.152E-01
DAV:   8    -0.323263928234E+03    0.11413E-03   -0.71151E-04 10080   0.263E-01    0.682E-02
DAV:   9    -0.323263830971E+03    0.97263E-04   -0.13173E-04  8680   0.612E-02    0.497E-02
DAV:  10    -0.323263772516E+03    0.58455E-04   -0.11835E-05  4448   0.555E-02    0.221E-02
DAV:  11    -0.323263736613E+03    0.35903E-04   -0.11463E-05  3864   0.482E-02    0.540E-03
DAV:  12    -0.323263731435E+03    0.51778E-05   -0.62591E-06  3584   0.472E-02
   1 F= -.32326373E+03 E0= -.32326373E+03  d E =-.236430E-19
  in kB      18.47194    18.67665    18.21907     0.00000     0.00000     0.00000
  external pressure =       18.46 kB  Pullay stress =        0.00 kB

S111 at 2 GPa, as DFT relaxed it:
C2; a 9.813, b 10.106, c 6.789, α 90.0, β 110.0, γ 90.0
Li 2a 0.500 0.136 0.000
Sn 4c 0.694 0.792 0.470
Pd 4c 0.078 0.981 0.784
Cl 2b 0.500 0.964 0.500
Cl 4c 0.408 0.707 0.194
Cl 4c 0.836 0.995 0.728
Cl 4c 0.325 0.970 0.848
Cl 4c 0.565 0.254 0.762
Li has 4 Cl at 2.27–2.38 Å; Sn has 5 Cl at 2.63–2.92 Å; Pd has 4 Cl at 2.28–2.31 Å.

VASP's OSZICAR for S111 at 2 GPa, and the stress from its OUTCAR, to which the script adds a correction for the finite basis (the Pulay stress):
       N       E                     dE             d eps       ncg     rms          rms(c)
DAV:   1    -0.161611804487E+03   -0.16161E+03   -0.29753E+00  6688   0.185E+01    0.282E+00
DAV:   2    -0.161584287813E+03    0.27517E-01   -0.61192E-01  6968   0.103E+01    0.154E+00
DAV:   3    -0.161597271285E+03   -0.12983E-01   -0.10022E-01  7848   0.313E+00    0.118E+00
DAV:   4    -0.161606165700E+03   -0.88944E-02   -0.30618E-02  7432   0.130E+00    0.306E-01
DAV:   5    -0.161606052539E+03    0.11316E-03   -0.64202E-03  7408   0.937E-01    0.130E-01
DAV:   6    -0.161606027335E+03    0.25203E-04   -0.14459E-03  7328   0.236E-01    0.528E-02
DAV:   7    -0.161605964009E+03    0.63326E-04   -0.25351E-04  6488   0.119E-01    0.220E-02
DAV:   8    -0.161605936557E+03    0.27452E-04   -0.33535E-05  4816   0.596E-02    0.118E-02
DAV:   9    -0.161605877254E+03    0.59303E-04   -0.25862E-05  4704   0.508E-02    0.398E-03
DAV:  10    -0.161605876941E+03    0.31297E-06   -0.23914E-06  2952   0.316E-02
   1 F= -.16160588E+03 E0= -.16160588E+03  d E =-.835108E-15
  in kB      18.75339    18.59324    18.25369    -0.00000     0.00000     0.01917
  external pressure =       18.53 kB  Pullay stress =        0.00 kB

S44 at 2 GPa, as DFT relaxed it:
P1; a 6.038, b 6.734, c 8.631, α 76.1, β 73.6, γ 74.2
Li 0.927 0.342 0.762
Sn 0.053 0.837 0.867
Sn 0.789 0.732 0.300
Pd 0.179 0.609 0.115
Pd 0.696 0.297 0.187
Cl 0.684 0.070 0.853
Cl 0.688 0.497 0.548
Cl 0.814 0.042 0.401
Cl 0.094 0.639 0.662
Cl 0.311 0.378 0.341
Cl 0.412 0.885 0.259
Cl 0.590 0.548 0.968
Cl 0.069 0.227 0.026
Cl 0.275 0.063 0.671
Li has 6 Cl at 2.35–2.61 Å; Sn has 3 Cl at 2.32–2.50 Å; Pd has 2 or 4 Cl at 2.28–2.42 Å; Sn–Pd contacts of 2.49 Å.

VASP's OSZICAR for S44 at 2 GPa, and the stress from its OUTCAR, to which the script adds a correction for the finite basis (the Pulay stress):
       N       E                     dE             d eps       ncg     rms          rms(c)
DAV:   1    -0.161551424638E+03   -0.16155E+03   -0.29743E+00  7920   0.146E+01    0.287E+00
DAV:   2    -0.161555439338E+03   -0.40147E-02   -0.21593E-01  8152   0.526E+00    0.171E+00
DAV:   3    -0.161561592383E+03   -0.61530E-02   -0.52768E-02  8632   0.302E+00    0.723E-01
DAV:   4    -0.161563718366E+03   -0.21260E-02   -0.15752E-02  8416   0.120E+00    0.295E-01
DAV:   5    -0.161563540229E+03    0.17814E-03   -0.19666E-03  8680   0.424E-01    0.187E-01
DAV:   6    -0.161563414769E+03    0.12546E-03   -0.67533E-04  8040   0.248E-01    0.869E-02
DAV:   7    -0.161563382976E+03    0.31793E-04   -0.21194E-04  8000   0.150E-01    0.332E-02
DAV:   8    -0.161563377051E+03    0.59253E-05   -0.12445E-05  4384   0.551E-02    0.173E-02
DAV:   9    -0.161563364196E+03    0.12855E-04   -0.49853E-06  3496   0.586E-02    0.568E-03
DAV:  10    -0.161563368423E+03   -0.42276E-05   -0.37093E-06  3120   0.327E-02    0.298E-03
DAV:  11    -0.161563366454E+03    0.19689E-05   -0.27028E-06  3120   0.460E-02
   1 F= -.16156337E+03 E0= -.16156337E+03  d E =-.225378E-15
  in kB      18.79403    18.78390    18.85532    -0.14165    -0.00846    -0.01228
  external pressure =       18.81 kB  Pullay stress =        0.00 kB

SnPd3 at 2 GPa, as DFT relaxed it:
Pm-3m; a 3.975, b 3.975, c 3.975, α 90.0, β 90.0, γ 90.0
Sn 1a 0.000 0.000 0.000
Pd 3c 0.000 0.500 0.500
Sn has 12 neighbours at 2.81 Å; Pd has 12 neighbours at 2.81 Å.

VASP's OSZICAR for SnPd3 at 2 GPa, and the stress from its OUTCAR, to which the script adds a correction for the finite basis (the Pulay stress):
       N       E                     dE             d eps       ncg     rms          rms(c)
DAV:   1    -0.896105588647E+02   -0.89611E+02   -0.95851E-01  4640   0.120E+01    0.123E+00
DAV:   2    -0.895971013357E+02    0.13458E-01   -0.10493E-01  6112   0.455E+00    0.853E-01
DAV:   3    -0.895973398827E+02   -0.23855E-03   -0.72876E-03  5408   0.168E+00    0.595E-01
DAV:   4    -0.895971328630E+02    0.20702E-03   -0.19832E-03  5008   0.627E-01    0.203E-01
DAV:   5    -0.895971568685E+02   -0.24006E-04   -0.41297E-04  5584   0.161E-01    0.452E-02
DAV:   6    -0.895971571287E+02   -0.26013E-06   -0.33499E-05  5152   0.725E-02    0.169E-02
DAV:   7    -0.895971526551E+02    0.44735E-05   -0.64218E-06  3712   0.272E-02    0.510E-03
DAV:   8    -0.895971533569E+02   -0.70174E-06   -0.75491E-07  3440   0.208E-02
   1 F= -.89597153E+02 E0= -.89595295E+02  d E =-.371711E-02
  in kB       6.89367     6.89367     6.89367     0.00000     0.00000    -0.00000
  external pressure =        6.89 kB  Pullay stress =        0.00 kB

SnCl4 at 2 GPa, as DFT relaxed it:
C2/c; a 11.403, b 5.036, c 10.008, α 90.0, β 116.3, γ 90.0
Sn 4e 0.000 0.748 0.250
Cl 8f 0.369 0.510 0.315
Cl 8f 0.868 0.513 0.552
Sn has 4 Cl at 2.29 Å.

VASP's OSZICAR for SnCl4 at 2 GPa, and the stress from its OUTCAR, to which the script adds a correction for the finite basis (the Pulay stress):
       N       E                     dE             d eps       ncg     rms          rms(c)
DAV:   1    -0.106009456061E+03   -0.10601E+03   -0.22962E+00  6188   0.173E+01    0.335E+00
DAV:   2    -0.106012341167E+03   -0.28851E-02   -0.10170E-01  5524   0.323E+00    0.209E+00
DAV:   3    -0.106018468055E+03   -0.61269E-02   -0.31689E-02  6372   0.241E+00    0.257E-01
DAV:   4    -0.106018207450E+03    0.26060E-03   -0.22808E-03  6068   0.386E-01    0.158E-01
DAV:   5    -0.106018136733E+03    0.70717E-04   -0.29474E-04  6276   0.167E-01    0.111E-01
DAV:   6    -0.106018086612E+03    0.50121E-04   -0.25405E-05  4620   0.138E-01    0.468E-02
DAV:   7    -0.106018033707E+03    0.52905E-04   -0.17883E-05  4044   0.425E-02    0.511E-03
DAV:   8    -0.106018032352E+03    0.13552E-05   -0.62734E-07  2588   0.343E-02
   1 F= -.10601803E+03 E0= -.10601803E+03  d E =-.204067E-17
  in kB      19.46155    19.42339    19.45922     0.00000     0.00000     0.02031
  external pressure =       19.45 kB  Pullay stress =        0.00 kB

PdCl2 at 2 GPa, as DFT relaxed it:
P21/c; a 5.378, b 3.684, c 6.446, α 90.0, β 107.9, γ 90.0
Pd 2d 0.500 0.500 0.000
Cl 4e 0.767 0.741 0.816
Pd has 4 Cl at 2.30–2.31 Å.

VASP's OSZICAR for PdCl2 at 2 GPa, and the stress from its OUTCAR, to which the script adds a correction for the finite basis (the Pulay stress):
       N       E                     dE             d eps       ncg     rms          rms(c)
DAV:   1    -0.692496166114E+02   -0.69250E+02   -0.12900E+00  5504   0.112E+01    0.185E+00
DAV:   2    -0.692469960124E+02    0.26206E-02   -0.83655E-02  7040   0.461E+00    0.117E+00
DAV:   3    -0.692483387218E+02   -0.13427E-02   -0.80192E-03  6944   0.117E+00    0.758E-01
DAV:   4    -0.692490334516E+02   -0.69473E-03   -0.25233E-03  6552   0.487E-01    0.117E-01
DAV:   5    -0.692490316107E+02    0.18408E-05   -0.25942E-04  6976   0.196E-01    0.532E-02
DAV:   6    -0.692490343901E+02   -0.27794E-05   -0.43528E-05  6872   0.795E-02    0.247E-02
DAV:   7    -0.692490346964E+02   -0.30627E-06   -0.63673E-06  4848   0.251E-02
   1 F= -.69249035E+02 E0= -.69249035E+02  d E =-.459592E-23
  in kB      16.02916    16.22652    16.36095     0.00000     0.00000     0.20278
  external pressure =       16.21 kB  Pullay stress =        0.00 kB

Li2SnCl6 at 2 GPa, as DFT relaxed it:
R-3; a 6.161, b 6.161, c 16.772, α 90.0, β 90.0, γ 120.0
Li 6c 0.667 0.333 0.001
Sn 3a 0.000 0.000 0.000
Cl 18f 0.343 0.006 0.251
Li has 6 Cl at 2.50 Å; Sn has 6 Cl at 2.44 Å.

VASP's OSZICAR for Li2SnCl6 at 2 GPa, and the stress from its OUTCAR, to which the script adds a correction for the finite basis (the Pulay stress):
       N       E                     dE             d eps       ncg     rms          rms(c)
DAV:   1    -0.815105843941E+02   -0.81511E+02   -0.15545E+00  5824   0.121E+01    0.245E+00
DAV:   2    -0.815123728368E+02   -0.17884E-02   -0.10426E-01  6112   0.347E+00    0.155E+00
DAV:   3    -0.815172853672E+02   -0.49125E-02   -0.30390E-02  7064   0.229E+00    0.527E-01
DAV:   4    -0.815180910515E+02   -0.80568E-03   -0.46031E-03  6552   0.717E-01    0.273E-01
DAV:   5    -0.815181680403E+02   -0.76989E-04   -0.53325E-04  6232   0.163E-01    0.877E-02
DAV:   6    -0.815182270707E+02   -0.59030E-04   -0.19656E-04  6944   0.915E-02    0.417E-02
DAV:   7    -0.815182691159E+02   -0.42045E-04   -0.12303E-05  6200   0.530E-02    0.185E-02
DAV:   8    -0.815182696649E+02   -0.54893E-06   -0.15372E-06  3472   0.204E-02
   1 F= -.81518270E+02 E0= -.81518270E+02  d E =-.780060E-19
  in kB      19.46574    19.46574    19.33466     0.00001    -0.00000    -0.00000
  external pressure =       19.42 kB  Pullay stress =        0.00 kB
